# Charges and bonding: Fr3Pd5, polymorph S10

Calculated with VASP (r²SCAN+rVV10 and r²SCAN).

Fr3Pd5 is treated as an alloy, with no charges.

Charges and bonding of Fr3Pd5 in polymorph S10
Structure: S10 (P1), 16 atoms
Method: Bader basins of the density in r²SCAN with rVV10, by critic2

Bader charges (e) and basin volumes (Å³), as each element's mean (± is the change with lighter settings, and at least 0.01)
Fr: +0.58 ± 0.01, volume 55.8
Pd: -0.35 ± 0.01, volume 22.8

Hirshfeld charges (e), as each element's mean
Fr +0.12, Pd -0.07

Least density on the line between neighbours (e/Å³), as a mean, with their mean distance and the ELF there
Pd–Pd: 0.36 at 2.65 Å, ELF 0.21
Fr–Pd: 0.11 at 3.50 Å, ELF 0.09
Fr–Fr: 0.02 at 4.43 Å, ELF 0.02

Range of the smooth density's electrostatic energy at the nuclei, among each element's sites (eV; not core levels: no exchange, correlation or one-centre terms)
Fr 0.02, Pd 0.06

Wall time and hardware
Rough PBE steps, only to start the orbitals (for the charges), in VASP at 600 eV, 16 atoms of S10 (P1), 43 k-points, 132 bands: 510 s on 16 CPU cores (AMD EPYC)
r²SCAN+rVV10, self-consistent (for the charges), in VASP at 600 eV, 16 atoms of S10 (P1), 43 k-points, 132 bands: 836 s on 16 CPU cores (AMD EPYC)
r²SCAN+rVV10, ELF of converged orbitals (for the charges), in VASP at 600 eV, 16 atoms of S10 (P1), 43 k-points, 132 bands: 22 s on 16 CPU cores (AMD EPYC)
Rough PBE steps, only to start the orbitals (for the charges' error bars), in VASP at 500 eV, 16 atoms of S10 (P1), 16 k-points, 132 bands: 77 s on 16 CPU cores (AMD EPYC)
r²SCAN, self-consistent (for the charges' error bars), in VASP at 500 eV, 16 atoms of S10 (P1), 16 k-points, 132 bands: 153 s on 16 CPU cores (AMD EPYC)
Bader basins in critic2, 16 atoms of S10 (P1), grid 80×144×180: 5.8 s with 16 CPU threads (AMD EPYC)
Hirshfeld charges in critic2, 16 atoms of S10 (P1), grid 80×144×180: 17.8 s with 16 CPU threads (AMD EPYC)
